# Thermal expansion and heat capacity: Fe5Pd4O2F14, polymorph S3

The nominal charges in Fe5Pd4O2F14 are Fe +2, Pd +2, O -2 and F -1.

Thermal expansion and heat capacity of polymorph S3, from harmonic phonons in the learned potential
| At 300 K | Value | Error bar | The bar covers |
| --- | --- | --- | --- |
| Volume expansion, first order (10⁻⁶/K) | 58.6 | ±16.6 | supercell, mesh and strain; the two theories |
| Volume expansion, quasi-harmonic over volume (10⁻⁶/K) | 75.2 | ±17.5 | the two theories; the fit's range |
| Grüneisen parameter, αBV/Cv | 0.58 | ±0.17 | supercell, mesh and strain; the two theories |
| Cp (J/(K mol of atoms)) | 21.05 | ±0.12 | supercell, mesh and strain; the expansion's bar |
| Vibrational entropy (J/(K mol of atoms)) | 24.58 | ±0.01 | supercell, mesh and strain |
| Static bulk modulus (GPa) | 24.2 | ±0.1 | supercell, mesh and strain |
| Bulk modulus, quasi-harmonic over volume (GPa) | 20.6 | ±0.7 | the fit's range |
| Cp (J/(g K)) | 0.525 | ±0.003 | supercell, mesh and strain; the expansion's bar |
| Debye temperature of the hot limit, from the mean square frequency (K) | 613 | not calculated | nothing |

Linear expansion of S3 at 300 K, to first order (10⁻⁶/K)
| Run | Along a | Along b | Along c | Least principal value | Middle | Greatest |
| --- | --- | --- | --- | --- | --- | --- |
| Main | 8.7 | 8.7 | 25.3 | −2.2 | 29.7 | 31.0 |
| Repeated with other settings | 8.8 | 8.8 | 25.5 | −1.9 | 29.4 | 31.0 |

Against temperature
| T (K) | Volume expansion, first order (10⁻⁶/K) | Volume expansion, quasi-harmonic over volume (10⁻⁶/K) | Cp, first order (J/(g K)) | Bulk modulus, quasi-harmonic over volume (GPa) |
| --- | --- | --- | --- | --- |
| 100 | 34.6 | 40.5 | 0.261 | 22.7 |
| 200 | 52.7 | 63.6 | 0.441 | 21.7 |
| 300 | 58.6 | 75.2 | 0.525 | 20.6 |
| 400 | 60.9 | 84.3 | 0.567 | 19.3 |
| 600 | 62.7 | none | 0.604 | none |
| 900 | 63.6 | none | 0.628 | none |

Sources of the error bar on the first-order volume expansion of S3, added in quadrature
| Source | Arithmetic | Change (10⁻⁶/K) |
| --- | --- | --- |
| supercell, mesh and strain | 58.55 − 58.56 | −0.01 |
| the two theories | 75.20 − 58.56 | 16.64 |

Limits and warnings
No bar covers anharmonicity beyond the quasi-harmonic level or the functional's error.
For these phonons DFT's structure of S3 was relaxed afresh in the learned potential, which changed it by 2.0% in volume and up to 0.83 Å in an atom's place. The phonons are those of the result, which can differ from the search's structure too.
In the learned potential S3 doesn't keep DFT's structure (P-1). Relaxed and then shaken, it falls by a further 1.1 meV per atom to a distorted one (C2/c), and its phonons are those of that structure.
The potential has no spins, so magnetic order, its heat capacity and its coupling to the lattice are left out.
No separate long-range electric term is added to the phonons, so the splitting of longitudinal from transverse optical modes is missing at Γ and rough near it.
Values above room temperature assume that the phase survives. The electrons' heat capacity is left out.

Wall time and hardware
The relaxation and the phonons at rest, under strain and at each volume, with their tests, in the learned potential, for S3 (50 atoms in the cell): 357 s on one H100 and 20 CPU cores, both shared with up to five other calculations.


Relaxed in the learned potential, S3 has the same structure as S1 and S4, with no atom over 0.01 Å from its counterpart. So these
  values are that one structure's, and can't tell those polymorphs apart.